# A search for the first reaction for S1: SrVPo3

Its self-consistent runs, the preliminary ones and those for corrections included. Energies and band edges depend on the program, functional, cutoff and k-points. VASP's pressures are less well converged than its energies
| Program | Functional | Cutoff (eV) | Cell | Å³/atom | k-points | Energy (eV) | Pressure (GPa) | Largest force (eV/Å) |
| --- | --- | --- | --- | --- | --- | --- | --- | --- |
| VASP | r2scan+rvv10 (spin) | 500 | Sr1Po1 | 40.395 | 8 | −81.87916 |  | 0.0000 |
| VASP | r2scan+rvv10 | 600 | Sr1Po1 | 39.592 | 8 | −81.88693 | 0.033 | 0.0000 |
| VASP | r2scan+rvv10 | 600 | Sr1Po1 | 39.592 | 16 | −81.90217 | −0.034 | 0.0000 |
| VASP | r2scan+rvv10 (spin) | 500 | V4Po8 | 28.628 | 4 | −536.86711 |  | 0.2379 |
| VASP | r2scan+rvv10 (spin) | 600 | V4Po8 | 28.554 | 4 | −536.98941 | 0.060 | 0.0219 |
| VASP | r2scan+rvv10 (spin) | 600 | V4Po8 | 28.554 | 15 | −536.99024 | 0.012 | 0.0282 |
| VASP | r2scan+rvv10 | 500 | V4Po8 | 28.554 | 6 | −530.36504 |  | 1.0156 |
| VASP | r2scan+rvv10 (spin) | 500 | V4Po8 | 28.554 | 6 | −536.88102 |  | 0.0296 |
| VASP | r2scan+rvv10 (spin) | 500 | V4Po8 | 28.554 | 14 | −536.61860 |  | 0.0142 |
| VASP | r2scan+rvv10 (spin) | 500 | V8Po16 | 28.554 | 9 | −1073.54054 |  | 0.1148 |
| VASP | r2scan+rvv10 (spin) | 600 | V4Po8 | 28.554 | 8 | −536.98923 | 0.012 | 0.0292 |
| VASP | r2scan+rvv10 (spin) | 500 | Sr2Po4 | 38.914 | 6 | −281.09069 |  | 0.0006 |
| VASP | r2scan+rvv10 | 600 | Sr2Po4 | 37.477 | 6 | −281.14522 | −0.000 | 0.0011 |
| VASP | r2scan+rvv10 | 600 | Sr2Po4 | 37.477 | 18 | −281.13115 | 0.014 | 0.0088 |
| VASP | r2scan+rvv10 (spin) | 500 | V3Po4 | 28.511 | 9 | −283.19973 |  | 0.9587 |
| VASP | r2scan+rvv10 (spin) | 600 | V3Po4 | 26.646 | 18 | −284.64786 | −0.030 | 0.0157 |
| VASP | r2scan+rvv10 (spin) | 600 | V3Po4 | 26.617 | 18 | −284.64780 | 0.006 | 0.0231 |
| VASP | r2scan+rvv10 | 500 | V3Po4 | 26.617 | 40 | −281.24359 |  | 0.8773 |
| VASP | r2scan+rvv10 (spin) | 500 | V3Po4 | 26.617 | 40 | −284.56317 |  | 0.0350 |
| VASP | r2scan+rvv10 (spin) | 500 | V3Po4 | 26.617 | 40 | −284.45418 |  | 0.1700 |
| VASP | r2scan+rvv10 (spin) | 500 | V3Po4 | 26.617 | 40 | −284.36037 |  | 0.3072 |
| VASP | r2scan+rvv10 (spin) | 500 | V6Po8 | 26.617 | 38 | −568.94506 |  | 0.1247 |
| VASP | r2scan+rvv10 (spin) | 500 | V3Po4 | 26.617 | 43 | −284.56365 |  | 0.0308 |
| VASP | r2scan+rvv10 (spin) | 500 | V6Po8 | 26.617 | 31 | −568.95867 |  | 0.1544 |
| VASP | r2scan+rvv10 (spin) | 500 | V3Po4 | 26.617 | 61 | −284.56230 |  | 0.0282 |
| VASP | r2scan+rvv10 (spin) | 500 | V6Po8 | 26.617 | 38 | −568.94620 |  | 0.1420 |
| VASP | r2scan+rvv10 (spin) | 500 | V3Po4 | 26.617 | 43 | −284.56114 |  | 0.0392 |
| VASP | r2scan+rvv10 (spin) | 500 | V6Po8 | 26.617 | 38 | −568.86718 |  | 0.2037 |
| VASP | r2scan+rvv10 (spin) | 600 | V3Po4 | 26.617 | 72 | −284.62856 | 0.058 | 0.0271 |
| VASP | r2scan+rvv10 (spin) | 500 | V3Po4 | 28.511 | 40 | −283.21820 |  | 0.9643 |
| VASP | r2scan+rvv10 (spin) | 500 | V3Po4 | 28.511 | 40 | −283.08979 |  | 1.0541 |
| VASP | r2scan+rvv10 (spin) | 500 | V6Po8 | 28.511 | 38 | −566.26378 |  | 1.0955 |
| VASP | r2scan+rvv10 (spin) | 500 | V3Po4 | 28.511 | 43 | −283.21058 |  | 0.9642 |
| VASP | r2scan+rvv10 (spin) | 500 | Po3 | 38.978 | 9 | −176.42415 |  | 0.1847 |
| VASP | r2scan+rvv10 | 600 | Po3 | 37.831 | 9 | −176.47221 | −0.032 | 0.0028 |
| VASP | r2scan+rvv10 | 600 | Po3 | 37.831 | 31 | −176.51426 | −0.193 | 0.0213 |
| VASP | r2scan+rvv10 (spin) | 500 | V4Po4 | 25.839 | 10 | −299.48182 |  | 0.2220 |
| VASP | r2scan+rvv10 (spin) | 600 | V4Po4 | 25.653 | 16 | −300.32328 | −0.036 | 0.0085 |
| VASP | r2scan+rvv10 (spin) | 600 | V4Po4 | 25.686 | 10 | −300.28099 | −0.003 | 0.0152 |
| VASP | r2scan+rvv10 (spin) | 600 | V4Po4 | 25.686 | 30 | −300.33574 | −0.078 | 0.0232 |
| VASP | r2scan+rvv10 | 500 | V4Po4 | 25.686 | 16 | −293.57395 |  | 0.0125 |
| VASP | r2scan+rvv10 (spin) | 500 | V4Po4 | 25.686 | 16 | −300.24510 |  | 0.0209 |
| VASP | r2scan+rvv10 (spin) | 500 | V4Po4 | 25.686 | 16 | −300.61330 |  | 0.0490 |
| VASP | r2scan+rvv10 (spin) | 500 | V4Po4 | 25.686 | 16 | −300.20946 |  | 0.0218 |
| VASP | r2scan+rvv10 (spin) | 500 | V4Po4 | 25.686 | 16 | −300.62070 |  | 0.0233 |
| VASP | r2scan+rvv10 (spin) | 500 | V8Po8 | 25.686 | 10 | −601.22456 |  | 0.0853 |
| VASP | r2scan+rvv10 (spin) | 500 | V4Po4 | 25.686 | 16 | −300.24394 |  | 0.0237 |
| VASP | r2scan+rvv10 (spin) | 500 | V8Po8 | 25.686 | 14 | −600.84614 |  | 0.3314 |
| VASP | r2scan+rvv10 (spin) | 500 | V4Po4 | 25.686 | 16 | −300.24357 |  | 0.0215 |
| VASP | r2scan+rvv10 (spin) | 500 | V8Po8 | 25.686 | 10 | −601.26138 |  | 0.1320 |
| VASP | r2scan+rvv10 (spin) | 500 | V8Po8 | 25.686 | 12 | −600.87977 |  | 0.3490 |
| VASP | r2scan+rvv10 (spin) | 500 | V4Po4 | 25.686 | 18 | −300.24545 |  | 0.0226 |
| VASP | r2scan+rvv10 (spin) | 600 | V4Po4 | 24.927 | 10 | −300.81699 | −0.015 | 0.0163 |
| VASP | r2scan+rvv10 (spin) | 600 | V4Po4 | 24.908 | 10 | −300.81683 | 0.021 | 0.0197 |
| VASP | r2scan+rvv10 (spin) | 600 | V8Po8 | 25.010 | 6 | −601.56287 | 0.000 | 0.0188 |
| VASP | r2scan+rvv10 (spin) | 600 | V4Po4 | 24.908 | 28 | −300.87982 | −0.046 | 0.0209 |
| VASP | r2scan+rvv10 (spin) | 500 | V4Po4 | 25.839 | 35 | −299.52265 |  | 0.2075 |
| VASP | r2scan+rvv10 (spin) | 500 | V4Po4 | 25.839 | 35 | −299.88333 |  | 0.2944 |
| VASP | r2scan+rvv10 (spin) | 500 | V4Po4 | 25.839 | 35 | −299.75794 |  | 0.2299 |
| VASP | r2scan+rvv10 (spin) | 500 | V4Po4 | 24.908 | 30 | −300.02662 |  | 0.0232 |
| VASP | r2scan+rvv10 (spin) | 500 | V4Po4 | 24.908 | 30 | −300.62161 |  | 0.0825 |
| VASP | r2scan+rvv10 (spin) | 500 | V4Po4 | 24.908 | 30 | −299.90205 |  | 0.0708 |
| VASP | r2scan+rvv10 (spin) | 500 | V4Po4 | 24.908 | 30 | −300.80373 |  | 0.0256 |
| VASP | r2scan+rvv10 (spin) | 500 | V8Po8 | 24.908 | 26 | −601.20390 |  | 0.1032 |
| VASP | r2scan+rvv10 (spin) | 500 | V4Po4 | 24.908 | 36 | −300.02218 |  | 0.0229 |
| VASP | r2scan+rvv10 (spin) | 500 | V8Po8 | 24.908 | 18 | −600.87418 |  | 0.6020 |
| VASP | r2scan+rvv10 (spin) | 500 | Po2Au1 | 29.452 | 14 | −166.90961 |  | 0.0601 |
| VASP | r2scan+rvv10 | 600 | Po2Au1 | 28.561 | 17 | −167.11590 | 0.007 | 0.0018 |
| VASP | r2scan+rvv10 (spin) | 500 | Po2Au1 | 28.561 | 38 | −167.04027 |  | 0.0904 |
| VASP | r2scan+rvv10 | 500 | Po2Au1 | 28.561 | 38 | −167.04027 |  | 0.0888 |
| VASP | r2scan+rvv10 | 600 | Po2Au1 | 28.561 | 182 | −167.10399 | 0.099 | 0.1138 |
| VASP | r2scan+rvv10 | 600 | Po2Au1 | 28.655 | 182 | −167.11917 | −0.058 | 0.0229 |
| VASP | r2scan+rvv10 (spin) | 500 | V1Au3 | 16.992 | 18 | −164.36924 |  | 0.1217 |
| VASP | r2scan+rvv10 (spin) | 600 | V1Au3 | 16.694 | 24 | −164.42426 | −0.052 | 0.0006 |
| VASP | r2scan+rvv10 | 500 | V1Au3 | 16.694 | 50 | −163.96685 |  | 0.1607 |
| VASP | r2scan+rvv10 (spin) | 500 | V1Au3 | 16.694 | 50 | −164.39281 |  | 0.0233 |
| VASP | r2scan+rvv10 (spin) | 500 | V2Au6 | 16.694 | 30 | −329.09743 |  | 0.1552 |
| VASP | r2scan+rvv10 (spin) | 500 | V2Au6 | 16.694 | 40 | −328.78433 |  | 0.0039 |
| VASP | r2scan+rvv10 (spin) | 500 | V1Au3 | 16.694 | 65 | −164.39331 |  | 0.0348 |
| VASP | r2scan+rvv10 (spin) | 500 | V2Au6 | 16.694 | 56 | −329.03445 |  | 0.0941 |
| VASP | r2scan+rvv10 (spin) | 500 | V2Au6 | 16.694 | 30 | −329.07138 |  | 0.1498 |
| VASP | r2scan+rvv10 (spin) | 500 | V1Au3 | 16.694 | 60 | −164.39343 |  | 0.0465 |
| VASP | r2scan+rvv10 (spin) | 500 | V4Au12 | 16.694 | 21 | −658.20716 |  | 0.1613 |
| VASP | r2scan+rvv10 (spin) | 600 | V4Au12 | 16.625 | 6 | −658.38740 | −0.021 | 0.0074 |
| VASP | r2scan+rvv10 (spin) | 600 | V2Au6 | 16.642 | 12 | −329.21912 | −0.019 | 0.0112 |
| VASP | r2scan+rvv10 (spin) | 600 | V4Au12 | 16.625 | 63 | −658.45665 | −0.041 | 0.0425 |
| VASP | r2scan+rvv10 (spin) | 600 | V2Au6 | 16.642 | 105 | −329.23512 | −0.181 | 0.0111 |
| VASP | r2scan+rvv10 (spin) | 500 | V1Au3 | 16.642 | 50 | −164.37366 |  | 0.1638 |
| VASP | r2scan+rvv10 (spin) | 500 | V2Au6 | 16.642 | 30 | −329.18058 |  | 0.0104 |
| VASP | r2scan+rvv10 (spin) | 500 | V2Au6 | 16.642 | 36 | −328.74941 |  | 0.1417 |
| VASP | r2scan+rvv10 (spin) | 500 | V1Au3 | 16.642 | 56 | −164.38488 |  | 0.1692 |
| VASP | r2scan+rvv10 (spin) | 500 | V2Au6 | 16.642 | 46 | −329.03860 |  | 0.0901 |
| VASP | r2scan+rvv10 (spin) | 500 | V1Po4Au1 | 31.022 | 13 | −300.94671 |  | 0.5311 |
| VASP | r2scan+rvv10 (spin) | 600 | V1Po4Au1 | 30.122 | 18 | −301.11279 | 0.001 | 0.0289 |
| VASP | r2scan+rvv10 | 500 | V1Po4Au1 | 30.122 | 46 | −300.22345 |  | 0.6690 |
| VASP | r2scan+rvv10 (spin) | 500 | V1Po4Au1 | 30.122 | 46 | −301.05179 |  | 0.0658 |
| VASP | r2scan+rvv10 (spin) | 500 | V2Po8Au2 | 30.122 | 23 | −602.12637 |  | 0.1019 |
| VASP | r2scan+rvv10 (spin) | 500 | V1Po4Au1 | 30.122 | 46 | −301.05285 |  | 0.0714 |
| VASP | r2scan+rvv10 (spin) | 500 | V2Po8Au2 | 30.122 | 25 | −602.17439 |  | 0.0854 |
| VASP | r2scan+rvv10 (spin) | 500 | V2Po8Au2 | 30.122 | 25 | −602.21620 |  | 0.0876 |
| VASP | r2scan+rvv10 (spin) | 500 | V2Po8Au2 | 30.122 | 23 | −602.17571 |  | 0.0651 |
| VASP | r2scan+rvv10 (spin) | 600 | V2Po8Au2 | 30.122 | 46 | −602.29353 | −0.033 | 0.0859 |
| VASP | r2scan+rvv10 (spin) | 500 | Po2Au2 | 28.864 | 16 | −216.41592 |  | 0.0870 |
| VASP | r2scan+rvv10 | 600 | Po2Au2 | 27.209 | 23 | −216.45405 | 0.033 | 0.0109 |
| VASP | r2scan+rvv10 | 600 | Po2Au2 | 27.760 | 24 | −216.46783 | 0.017 | 0.0070 |
| VASP | r2scan+rvv10 (spin) | 500 | Po2Au2 | 27.760 | 69 | −216.43699 |  | 0.0837 |
| VASP | r2scan+rvv10 | 500 | Po2Au2 | 27.760 | 69 | −216.43699 |  | 0.0870 |
| VASP | r2scan+rvv10 | 600 | Po2Au2 | 27.760 | 270 | −216.44359 | −0.048 | 0.0905 |
| VASP | r2scan+rvv10 (spin) | 500 | Po4Au3 | 27.779 | 12 | −383.28621 |  | 0.1717 |
| VASP | r2scan+rvv10 | 600 | Po4Au3 | 27.212 | 18 | −383.49486 | −0.044 | 0.0108 |
| VASP | r2scan+rvv10 (spin) | 500 | Po4Au3 | 27.212 | 40 | −383.39900 |  | 0.1148 |
| VASP | r2scan+rvv10 | 500 | Po4Au3 | 27.212 | 40 | −383.39900 |  | 0.1148 |
| VASP | r2scan+rvv10 | 600 | Po4Au3 | 27.212 | 82 | −383.41016 | 0.039 | 0.1091 |
| VASP | r2scan+rvv10 | 600 | Po4Au3 | 27.218 | 82 | −383.42527 | −0.105 | 0.0164 |
| VASP | r2scan+rvv10 (spin) | 500 | Po3Au1 | 31.237 | 8 | −225.84370 |  | 0.0917 |
| VASP | r2scan+rvv10 | 600 | Po3Au1 | 30.284 | 10 | −225.83243 | −0.063 | 0.0082 |
| VASP | r2scan+rvv10 | 600 | Po3Au1 | 30.284 | 132 | −225.83185 | 0.120 | 0.0819 |
| VASP | r2scan+rvv10 (spin) | 500 | Au8V1 | 17.396 | 9 | −411.17707 |  | 0.0619 |
| VASP | r2scan+rvv10 (spin) | 600 | Au8V1 | 17.104 | 11 | −411.33416 | 0.029 | 0.0019 |
| VASP | r2scan+rvv10 | 500 | Au8V1 | 17.104 | 26 | −410.34512 |  | 0.3852 |
| VASP | r2scan+rvv10 (spin) | 500 | Au8V1 | 17.104 | 26 | −411.27916 |  | 0.0397 |
| VASP | r2scan+rvv10 (spin) | 500 | Au16V2 | 17.104 | 34 | −822.60734 |  | 0.0577 |
| VASP | r2scan+rvv10 (spin) | 500 | Au8V1 | 17.104 | 31 | −411.29382 |  | 0.0467 |
| VASP | r2scan+rvv10 (spin) | 600 | Au16V2 | 17.104 | 47 | −822.76150 | 0.118 | 0.0652 |
